# Phonons of KHg5Cl11 in DFT: Cs3K4Hg9Au2Cl27

Calculated with VASP (r²SCAN+rVV10) and phonopy.

## The displacements

| Run | Atom | Displacement (Å) | Energy above the undisplaced cell (meV) | Restoring force over displacement (eV/Å²) | Electronic steps |
| --- | --- | --- | --- | --- | --- |
| 1 | Cl 1 | −0.0140 −0.0111 0.0091 | 0.56 | 2.263 | 8 |
| 2 | Cl 1 | −0.0167 0.0000 −0.0110 | 1.27 | 7.005 | 10 |
| 3 | Cl 7 | −0.0167 0.0000 −0.0110 | 1.02 | 4.998 | 10 |
| 4 | Cl 7 | −0.0140 −0.0111 0.0091 | 1.21 | 5.236 | 10 |
| 5 | Cl 7 | −0.0140 0.0111 0.0091 | 0.26 | 1.957 | 10 |
| 6 | Cl 19 | −0.0140 −0.0111 0.0091 | 0.47 | 2.378 | 8 |
| 7 | Cl 19 | −0.0167 0.0000 −0.0110 | 0.35 | 1.767 | 10 |
| 8 | Cl 22 | −0.0167 0.0000 −0.0110 | 0.85 | 4.116 | 8 |
| 9 | Cl 22 | −0.0140 −0.0111 0.0091 | 1.00 | 4.792 | 8 |
| 10 | Cl 22 | −0.0140 0.0111 0.0091 | 0.53 | 2.697 | 10 |
| 11 | K 34 | −0.0140 −0.0111 0.0091 | 0.23 | 1.128 | 8 |
| 12 | K 34 | −0.0167 0.0000 −0.0110 | 0.05 | 0.238 | 8 |
| 13 | Hg 37 | −0.0167 0.0000 −0.0110 | 1.70 | 8.259 | 8 |
| 14 | Hg 37 | −0.0140 −0.0111 0.0091 | 1.63 | 8.475 | 8 |
| 15 | Hg 37 | −0.0140 0.0111 0.0091 | 0.63 | 2.881 | 8 |
| 16 | Hg 49 | −0.0140 −0.0111 0.0091 | 0.62 | 3.113 | 8 |
| 17 | Hg 49 | −0.0167 0.0000 −0.0110 | 2.81 | 14.105 | 8 |
| 18 | Cl 1 | 0.0140 0.0111 −0.0091 | 0.35 | 2.284 | 8 |
| 19 | Cl 1 | 0.0167 0.0000 0.0110 | 1.44 | 6.605 | 8 |
| 20 | Cl 7 | 0.0167 0.0000 0.0110 | 0.95 | 4.885 | 10 |
| 21 | Cl 7 | 0.0140 0.0111 −0.0091 | 0.91 | 5.410 | 10 |
| 22 | Cl 7 | 0.0140 −0.0111 −0.0091 | 0.51 | 1.915 | 8 |
| 23 | Cl 22 | 0.0167 0.0000 0.0110 | 0.80 | 4.118 | 10 |
| 24 | Cl 22 | 0.0140 0.0111 −0.0091 | 0.91 | 4.771 | 10 |
| 25 | Cl 22 | 0.0140 −0.0111 −0.0091 | 0.55 | 2.758 | 8 |
| 26 | Hg 37 | 0.0167 0.0000 0.0110 | 1.61 | 8.310 | 10 |
| 27 | Hg 37 | 0.0140 0.0111 −0.0091 | 1.77 | 8.545 | 8 |
| 28 | Hg 37 | 0.0140 −0.0111 −0.0091 | 0.50 | 2.839 | 10 |
| 29 | Cl 19 | 0.0140 0.0111 −0.0091 | 0.47 | 2.376 | 8 |
| 30 | Cl 19 | 0.0167 0.0000 0.0110 | 0.35 | 1.767 | 10 |
| 31 | K 34 | 0.0140 0.0111 −0.0091 | 0.22 | 1.131 | 10 |
| 32 | K 34 | 0.0167 0.0000 0.0110 | 0.05 | 0.224 | 8 |
| 33 | Hg 49 | 0.0140 0.0111 −0.0091 | 0.62 | 3.110 | 10 |
| 34 | Hg 49 | 0.0167 0.0000 0.0110 | 2.81 | 14.110 | 10 |

## The run that the report quotes

```
DAV:   4    -0.995740763501E+03   -0.23100E-02   -0.54428E-03  1160   0.308E-01    0.777E-01
DAV:   5    -0.995740974394E+03   -0.21089E-03   -0.19563E-03   944   0.154E-01    0.167E-01
DAV:   6    -0.995740964862E+03    0.95323E-05   -0.33069E-04  1192   0.886E-02    0.826E-02
DAV:   7    -0.995740974429E+03   -0.95674E-05   -0.61067E-05   848   0.276E-02    0.493E-02
DAV:   8    -0.995740977653E+03   -0.32238E-05   -0.74370E-06   648   0.157E-02    0.189E-02
DAV:   9    -0.995740980958E+03   -0.33046E-05   -0.85404E-06   616   0.813E-03    0.121E-02
DAV:  10    -0.995740980473E+03    0.48443E-06   -0.14274E-06   448   0.741E-03
   1 F= -.99574098E+03 E0= -.99574098E+03  d E =-.354617-108
```

```
  FREE ENERGIE OF THE ION-ELECTRON SYSTEM (eV)
  ---------------------------------------------------
  free  energy   TOTEN  =      -995.74098047 eV

  energy  without entropy=     -995.74098047  energy(sigma->0) =     -995.74098047
 POSITION                                       TOTAL-FORCE (eV/Angst)
 -----------------------------------------------------------------------------------
    -19.76459     -0.00000      7.95618         0.042620      0.000000      0.162211
     -5.22647     -0.00000      2.26091         0.000405      0.000000     -0.010993
    -16.76849     -0.00000      2.28025         0.000737      0.000000     -0.009829
     -6.31556      0.00000     -2.24156        -0.000044      0.000000      0.011214
     -9.31166      0.00000      3.43436        -0.000356      0.000000      0.010087
    -20.85368     -0.00000      3.45371         0.041217      0.000000      0.171788
    -14.54006     -3.07549      4.02911         0.000820      0.013000      0.001268
     -8.76905      3.86911      4.01944        -0.000230      0.013508     -0.001192
    -11.54396     -3.07549     -1.64682         0.002321      0.014266     -0.000274
    -11.54009      3.07549      1.68550        -0.000392     -0.011446     -0.001053
    -14.53619      3.07549      7.36143        -0.002933     -0.012165     -0.001989
    -17.31110     -3.86911      1.69518        -0.001883     -0.012686      0.000512
    -11.54009     -3.07549      1.68550        -0.000392      0.011446     -0.001053
    -14.53619     -3.07549      7.36143        -0.002933      0.012165     -0.001989
    -17.31110      3.86911      1.69518        -0.001883      0.012686      0.000512
    -14.54006      3.07549      4.02911         0.000820     -0.013000      0.001268
     -8.76905     -3.86911      4.01944        -0.000230     -0.013508     -0.001192
    -11.54396      3.07549     -1.64682         0.002321     -0.014266     -0.000274
    -10.04397     -0.00000     -2.81862         0.000287      0.000000      0.000000
    -13.04007      0.00000      2.85731         0.000254      0.000000     -0.000038
    -16.03618     -0.00000      8.53323        -0.005146      0.000000     -0.003434
    -11.89431      5.23664      5.22851         0.001181      0.002431     -0.001535
    -14.66922     -1.70796     -0.43774         0.000889      0.003094      0.000106
    -17.66532     -1.70796      5.23818         0.001994      0.002792     -0.002258
    -14.18584     -5.23664      0.48610        -0.000609     -0.001013     -0.001783
     -8.41483      1.70796      0.47643        -0.001542     -0.000820      0.000338
    -11.41093      1.70796      6.15235        -0.001218     -0.001482     -0.001278
    -14.18584      5.23664      0.48610        -0.000609      0.001013     -0.001783
     -8.41483     -1.70796      0.47643        -0.001542      0.000820      0.000338
    -11.41093     -1.70796      6.15235        -0.001218      0.001482     -0.001278
    -11.89431     -5.23664      5.22851         0.001181     -0.002431     -0.001535
    -14.66922      1.70796     -0.43774         0.000889     -0.003094      0.000106
    -17.66532      1.70796      5.23818         0.001994     -0.002792     -0.002258
     -0.00000      0.00000      0.00000         0.002511      0.000000      0.001456
    -11.54202     -0.00000      0.01934        -0.000295      0.000000     -0.000330
    -14.53813      0.00000      5.69527         0.002942      0.000000      0.001493
    -17.23432     -4.58043      3.92614         0.000653     -0.008490      0.000126
    -11.46331      2.36417      3.91647         0.000895     -0.007938      0.004275
    -14.23822     -4.58043     -1.74978         0.008778     -0.014566      0.008328
     -8.84583      4.58043      1.78847         0.007091     -0.001548      0.004041
    -11.84193      4.58043      7.46439        -0.000790      0.005225     -0.000105
    -14.61684     -2.36417      1.79814        -0.000981      0.004686     -0.004250
     -8.84583     -4.58043      1.78847         0.007091      0.001548      0.004041
    -11.84193     -4.58043      7.46439        -0.000790     -0.005225     -0.000105
    -14.61684      2.36417      1.79814        -0.000981     -0.004686     -0.004250
    -17.23432      4.58043      3.92614         0.000653      0.008490      0.000126
    -11.46331     -2.36417      3.91647         0.000895      0.007938      0.004275
    -14.23822      4.58043     -1.74978         0.008778      0.014566      0.008328
    -20.29246     -0.00000      5.71598        -0.112880     -0.000000     -0.340742
     -5.77101     -0.00000      0.00967        -0.000191      0.000000      0.000287
     -8.76711      0.00000      5.68560        -0.000153      0.000000      0.000277
 -----------------------------------------------------------------------------------
    total drift:                                0.000009      0.000000     -0.000004
```

## Frequencies at the wave vectors that the supercell holds, in THz

(−0.333, −0.333, −0.333): 0.78 0.87 0.91 0.92 0.96 0.98 1.05 1.06 1.09 1.21 1.31 1.40 1.44 1.55 1.63 1.64 1.79 1.83 1.99 2.11 2.42 2.42 2.48 2.63 2.68 2.79 2.99 3.06 3.11 3.20 3.37 3.54 3.57 3.74 4.15 4.37 4.45 4.63 4.69 5.20 5.23 8.54 8.61 8.80 8.81 9.12 10.18 10.30 10.38 10.47 10.68
